# A search for the full decomposition for S3: Sc5Sb2H21

Its self-consistent runs, the preliminary ones and those for corrections included. Energies and band edges depend on the cutoff and k-points, and different programs and functionals share no zero
| Program | Functional | Cutoff (eV) | Cell | Å³/atom | k-points | Energy (eV) | Pressure (GPa) | Largest force (eV/Å) |
| --- | --- | --- | --- | --- | --- | --- | --- | --- |
| VASP | r2scan+rvv10 (spin) | 500 | H2 | 11.780 | 30 | −6.81535 |  | 0.0908 |
| VASP | r2scan+rvv10 | 600 | H2 | 12.342 | 18 | −6.82594 | −0.005 | 0.0026 |
| VASP | r2scan+rvv10 | 600 | H2 | 92.855 | 18 | −6.81724 | 0.263 | 0.1969 |
| VASP | r2scan+rvv10 | 600 | H2 | 10.024 | 6 | −6.82727 | 0.051 | 0.0309 |
| VASP | r2scan+rvv10 | 600 | H2 | 13.000 | 22 | −6.82578 | −0.004 | 0.0021 |
| VASP | r2scan+rvv10 | 600 | H2 | 12.381 | 18 | −6.82589 | 0.002 | 0.0013 |
| VASP | r2scan+rvv10 | 600 | H2 | 12.381 | 75 | −6.82587 | −0.187 | 0.0012 |
| VASP | r2scan+rvv10 (spin) | 500 | Sc6H18 | 7.452 | 7 | −157.78281 |  | 0.0517 |
| VASP | r2scan+rvv10 | 600 | Sc6H18 | 7.340 | 7 | −157.91854 | −0.008 | 0.0097 |
| VASP | r2scan+rvv10 | 600 | Sc6H18 | 7.340 | 24 | −157.90860 | −0.092 | 0.0349 |
| VASP | r2scan+rvv10 | 600 | Sc6H18 | 7.340 | 42 | −157.91564 | −0.067 | 0.0222 |
| VASP | r2scan+rvv10 (spin) | 500 | Sc4Sb2 | 23.318 | 9 | −110.36893 |  | 0.1232 |
| VASP | r2scan+rvv10 (spin) | 600 | Sc4Sb2 | 23.008 | 12 | −110.41688 | −0.011 | 0.0271 |
| VASP | r2scan+rvv10 | 500 | Sc4Sb2 | 23.008 | 30 | −110.31380 |  | 0.0577 |
| VASP | r2scan+rvv10 (spin) | 500 | Sc4Sb2 | 23.008 | 30 | −110.37401 |  | 0.0337 |
| VASP | r2scan+rvv10 (spin) | 500 | Sc4Sb2 | 23.008 | 30 | −110.31380 |  | 0.0510 |
| VASP | r2scan+rvv10 (spin) | 500 | Sc8Sb4 | 23.008 | 20 | −220.72472 |  | 0.0347 |
| VASP | r2scan+rvv10 (spin) | 500 | Sc4Sb2 | 23.008 | 30 | −110.36498 |  | 0.0366 |
| VASP | r2scan+rvv10 (spin) | 500 | Sc8Sb4 | 23.008 | 26 | −220.66985 |  | 0.0226 |
| VASP | r2scan+rvv10 (spin) | 500 | Sc8Sb4 | 23.008 | 35 | −220.66780 |  | 0.0802 |
| VASP | r2scan+rvv10 (spin) | 600 | Sc4Sb2 | 23.008 | 50 | −110.42170 | 0.089 | 0.0328 |
